# A shear to the peak of the stress for F1-1: KGdAl8O14

Its self-consistent runs, the preliminary ones and those for corrections included. Energies and band edges depend on the cutoff and k-points, and different programs and functionals share no zero. A gap that is reported also takes in k-points off these meshes
| Program | Functional | Cutoff (eV) | Cell | Å³/atom | k-points | Energy (eV) | Band edges on its mesh (eV) | Pressure (GPa) | Largest force (eV/Å) |
| --- | --- | --- | --- | --- | --- | --- | --- | --- | --- |
| Our DFT code | r2scan+rvv10 (spin) | 500 | K2Gd2Al16O28 | 10.974 | 11 | −46406.39776 | 6.1889 9.6960 | 0.112 | 0.0341 |
| Our DFT code | r2scan+rvv10 (spin) | 500 | K2Gd2Al16O28 | 10.980 | 11 | −46406.39824 | 6.1820 9.6887 | 0.002 | 0.0093 |
| Our DFT code | r2scan+rvv10 (spin) | 500 | K2Gd2Al16O28 | 10.980 | 29 | −46406.39815 | 6.2128 9.6887 | 0.002 | 0.0093 |
| Our DFT code | r2scan+rvv10 (spin) | 500 | K2Gd2Al16O28 | 10.980 | 19 | −46406.37753 | 6.2087 9.6904 | 0.006 | 0.0015 |
| Our DFT code | r2scan+rvv10 (spin) | 500 | K2Gd2Al16O28 | 11.090 | 19 | −46406.32725 | 6.1028 9.5465 | −1.681 | 0.0014 |
| Our DFT code | r2scan+rvv10 (spin) | 500 | K2Gd2Al16O28 | 11.090 | 19 | −46406.32800 | 6.1057 9.5541 | −1.680 | 0.0005 |
| Our DFT code | r2scan+rvv10 (spin) | 500 | K2Gd2Al16O28 | 11.090 | 19 | −46406.32665 | 6.0954 9.4677 | −1.534 | 0.0016 |
| Our DFT code | r2scan+rvv10 (spin) | 500 | K2Gd2Al16O28 | 10.980 | 19 | −46406.36286 | 6.2066 9.6872 | −0.010 | 0.0010 |
| Our DFT code | r2scan+rvv10 (spin) | 500 | K2Gd2Al16O28 | 10.980 | 19 | −46406.36500 | 6.2093 9.6903 | 0.007 | 0.0017 |
| Our DFT code | r2scan+rvv10 (spin) | 500 | K2Gd2Al16O28 | 10.981 | 19 | −46406.37754 | 6.2084 9.6900 | −0.000 | 0.0011 |
| Our DFT code | r2scan+rvv10 (spin) | 500 | K2Gd2Al16O28 | 10.982 | 19 | −46406.06972 | 6.2157 9.6882 | 0.047 | 0.0011 |
| Our DFT code | r2scan+rvv10 (spin) | 500 | K2Gd2Al16O28 | 10.985 | 19 | −46406.06969 | 6.2122 9.6796 | −0.000 | 0.0010 |
| Our DFT code | r2scan+rvv10 (spin) | 500 | K2Gd2Al16O28 | 10.991 | 19 | −46405.10558 | 6.2346 9.6596 | 0.088 | 0.0098 |
| Our DFT code | r2scan+rvv10 (spin) | 500 | K2Gd2Al16O28 | 10.997 | 19 | −46405.10359 | 6.2344 9.6462 | −0.010 | 0.0132 |
| Our DFT code | r2scan+rvv10 (spin) | 500 | K2Gd2Al16O28 | 11.009 | 19 | −46403.56907 | 6.2887 9.6113 | −0.042 | 0.0081 |
| Our DFT code | r2scan+rvv10 (spin) | 500 | K2Gd2Al16O28 | 11.005 | 19 | −46403.56296 | 6.2956 9.6161 | −0.026 | 0.0123 |
| Our DFT code | r2scan+rvv10 (spin) | 500 | K2Gd2Al16O28 | 11.012 | 19 | −46401.59219 | 6.4327 9.5838 | −0.291 | 0.0029 |
| Our DFT code | r2scan+rvv10 (spin) | 500 | K2Gd2Al16O28 | 10.988 | 19 | −46401.57722 | 6.4725 9.6301 | −0.079 | 0.0073 |
| Our DFT code | r2scan+rvv10 (spin) | 500 | K2Gd2Al16O28 | 10.981 | 19 | −46401.57474 | 6.4823 9.6439 | −0.002 | 0.0120 |
| Our DFT code | r2scan+rvv10 (spin) | 500 | K2Gd2Al16O28 | 10.955 | 19 | −46399.68025 | 6.7247 9.9619 | −1.204 | 0.0085 |
| Our DFT code | r2scan+rvv10 (spin) | 500 | K2Gd2Al16O28 | 10.842 | 19 | −46399.81259 | 6.8012 10.2135 | −0.414 | 0.0023 |
| Our DFT code | r2scan+rvv10 (spin) | 500 | K2Gd2Al16O28 | 10.794 | 19 | −46399.82266 | 6.8489 10.3163 | 0.035 | 0.0114 |
| Our DFT code | r2scan+rvv10 (spin) | 500 | K2Gd2Al16O28 | 10.796 | 19 | −46399.82174 | 6.8460 10.3151 | 0.002 | 0.0064 |
| Our DFT code | r2scan+rvv10 (spin) | 500 | K2Gd2Al16O28 | 10.993 | 19 | −46402.60732 | 6.3705 9.6321 | 0.077 | 0.0110 |
| Our DFT code | r2scan+rvv10 (spin) | 500 | K2Gd2Al16O28 | 10.998 | 19 | −46402.61097 | 6.3655 9.6214 | 0.000 | 0.0097 |
| Our DFT code | r2scan+rvv10 (spin) | 500 | K2Gd2Al16O28 | 10.968 | 19 | −46400.55365 | 6.6930 9.7366 | −0.471 | 0.0115 |
| Our DFT code | r2scan+rvv10 (spin) | 500 | K2Gd2Al16O28 | 10.927 | 19 | −46400.55913 | 6.7605 9.9176 | −0.373 | 0.0138 |
| Our DFT code | r2scan+rvv10 (spin) | 500 | K2Gd2Al16O28 | 10.800 | 19 | −46400.50138 | 6.8673 10.2627 | 0.468 | 0.0022 |
| Our DFT code | r2scan+rvv10 (spin) | 500 | K2Gd2Al16O28 | 10.859 | 19 | −46400.58713 | 6.8001 10.1516 | −0.125 | 0.0087 |
| Our DFT code | r2scan+rvv10 (spin) | 500 | K2Gd2Al16O28 | 10.842 | 19 | −46400.58457 | 6.8140 10.1903 | −0.012 | 0.0046 |
| Our DFT code | r2scan+rvv10 (spin) | 500 | K2Gd2Al16O28 | 10.990 | 19 | −46402.09928 | 6.4165 9.6336 | 0.031 | 0.0104 |
| Our DFT code | r2scan+rvv10 (spin) | 500 | K2Gd2Al16O28 | 10.972 | 19 | −46401.05218 | 6.6030 9.6763 | −0.163 | 0.0084 |
| Our DFT code | r2scan+rvv10 (spin) | 500 | K2Gd2Al16O28 | 10.958 | 19 | −46401.04513 | 6.6395 9.7089 | −0.039 | 0.0096 |
| Our DFT code | r2scan+rvv10 (spin) | 500 | K2Gd2Al16O28 | 10.951 | 19 | −46401.03725 | 6.6592 9.7292 | −0.002 | 0.0105 |
